# Tests for magnetic moments: VCo5F20

The nominal charges in VCo5F20 are V +5, Co +3 and F -1.

Our DFT code, spin-polarised r²SCAN+U with U in eV of Co 4.76, polymorph S1, seeded moments: free atoms (some lines and columns)
Crystal: 52 atoms, lattice volume = 674.566 Å³
Starting moments: Σ|m| = 46.71 μB on 40 of 52 sites
SCF iter   1: F=-84109.651450 eV  dr2=6.00e3  M=3.512 μB ∫|m|=5.693 μB
SCF iter   2: F=-87043.865470 eV  dr2=2.68e3  M=15.927 μB ∫|m|=17.239 μB
SCF iter  30: F=-89528.211584 eV  dr2=7.68e-5  M=40.000 μB ∫|m|=40.286 μB
SCF iter  58: F=-89528.228717 eV  dr2=3.46e-6  M=40.000 μB ∫|m|=40.285 μB
SCF converged after 58 iterations
Magnetization: 40.0000 μB (258.0000 up, 218.0000 down)
Absolute magnetization: 40.2881 μB (∫|ρ↑−ρ↓|, with the PAW one-centre terms)
E sigma→0 (E₀):  -89528.228717 eV

Our DFT code, spin-polarised r²SCAN+U with U in eV of Co 4.76, polymorph S1, seeded moments: nominal charges (some lines and columns)
Crystal: 52 atoms, lattice volume = 674.566 Å³
Starting moments: Σ|m| = 44.71 μB on 40 of 52 sites
SCF iter   1: dr2=5.98e3  M=3.620 μB ∫|m|=5.641 μB
SCF iter   2: dr2=2.18e2  M=39.667 μB ∫|m|=39.775 μB
SCF iter   9: dr2=4.68e-2  M=40.000 μB ∫|m|=40.314 μB
SCF iter  17: F=-89528.229642 eV  dr2=9.93e-8  M=40.000 μB ∫|m|=40.285 μB
SCF converged after 17 iterations
Magnetization: 40.0000 μB (258.0000 up, 218.0000 down)
Absolute magnetization: 40.2879 μB (∫|ρ↑−ρ↓|, with the PAW one-centre terms)
E sigma→0 (E₀):  -89528.229642 eV

Our DFT code, spin-polarised r²SCAN+U with U in eV of Co 4.76, polymorph S1, seeded moments: last state (some lines and columns)
Crystal: 52 atoms, lattice volume = 674.566 Å³
Starting moments: Σ|m| = 38.41 μB on 38 of 52 sites
SCF iter   1: dr2=6.02e3  M=2.455 μB ∫|m|=4.280 μB
SCF iter   2: dr2=2.15e2  M=38.816 μB ∫|m|=38.862 μB
SCF iter   9: dr2=3.82e-1  M=40.000 μB ∫|m|=40.242 μB
SCF iter  17: F=-89528.229516 eV  dr2=6.14e-6  M=40.000 μB ∫|m|=40.285 μB
SCF converged after 17 iterations
Magnetization: 40.0000 μB (258.0000 up, 218.0000 down)
Absolute magnetization: 40.2882 μB (∫|ρ↑−ρ↓|, with the PAW one-centre terms)
E sigma→0 (E₀):  -89528.229516 eV

Our DFT code, spin-polarised r²SCAN+U with U in eV of Co 4.66, polymorph S50, seeded moments: free atoms (some lines and columns)
Crystal: 26 atoms, lattice volume = 334.576 Å³
Starting moments: Σ|m| = 23.36 μB on 20 of 26 sites
SCF iter   1: F=-42367.745868 eV  dr2=2.66e3  M=3.476 μB ∫|m|=4.370 μB
SCF iter   2: F=-44586.685174 eV  dr2=2.21e2  M=18.519 μB ∫|m|=18.614 μB
SCF iter   8: F=-44747.325849 eV  dr2=1.82e1  M=19.999 μB ∫|m|=20.198 μB
SCF iter  14: F=-44763.756898 eV  dr2=5.90e-8  M=20.000 μB ∫|m|=20.141 μB
SCF converged after 14 iterations
Magnetization: 20.0000 μB (129.0000 up, 109.0000 down)
Absolute magnetization: 20.1414 μB (∫|ρ↑−ρ↓|, with the PAW one-centre terms)
E sigma→0 (E₀):  -44763.756898 eV

Our DFT code, spin-polarised r²SCAN+U with U in eV of Co 4.66, polymorph S50, seeded moments: nominal charges (some lines and columns)
Crystal: 26 atoms, lattice volume = 334.576 Å³
Starting moments: Σ|m| = 22.36 μB on 20 of 26 sites
SCF iter   1: dr2=2.65e3  M=3.554 μB ∫|m|=4.368 μB
SCF iter   2: dr2=9.85e1  M=20.000 μB ∫|m|=20.098 μB
SCF iter   9: dr2=2.62e-5  M=20.000 μB ∫|m|=20.125 μB
SCF iter  16: F=-44763.756898 eV  dr2=2.69e-7  M=20.000 μB ∫|m|=20.141 μB
SCF converged after 16 iterations
Magnetization: 20.0000 μB (129.0000 up, 109.0000 down)
Absolute magnetization: 20.1414 μB (∫|ρ↑−ρ↓|, with the PAW one-centre terms)
E sigma→0 (E₀):  -44763.756898 eV

Our DFT code, spin-polarised r²SCAN+U with U in eV of Co 4.66, polymorph S50, seeded moments: last state (some lines and columns)
Crystal: 26 atoms, lattice volume = 334.576 Å³
Starting moments: Σ|m| = 19.14 μB on 19 of 26 sites
SCF iter   1: dr2=2.67e3  M=2.703 μB ∫|m|=3.410 μB
SCF iter   2: dr2=9.62e1  M=19.927 μB ∫|m|=19.956 μB
SCF iter   9: dr2=2.17e-1  M=20.000 μB ∫|m|=20.155 μB
SCF iter  17: F=-44763.756774 eV  dr2=1.95e-5  M=20.000 μB ∫|m|=20.141 μB
SCF converged after 17 iterations
Magnetization: 20.0000 μB (129.0000 up, 109.0000 down)
Absolute magnetization: 20.1413 μB (∫|ρ↑−ρ↓|, with the PAW one-centre terms)
E sigma→0 (E₀):  -44763.756774 eV

Our DFT code, spin-polarised r²SCAN+U with U in eV of Co 4.73, polymorph S80, seeded moments: free atoms (some lines and columns)
Crystal: 52 atoms, lattice volume = 650.899 Å³
Starting moments: Σ|m| = 46.62 μB on 38 of 52 sites
SCF iter   1: F=-85119.098422 eV  dr2=4.91e3  M=4.513 μB ∫|m|=6.060 μB
SCF iter   2: F=-89333.930117 eV  dr2=2.58e2  M=40.000 μB ∫|m|=40.048 μB
SCF iter  41: F=-89527.110409 eV  dr2=1.69e-2  M=40.000 μB ∫|m|=40.291 μB
SCF iter  80: F=-89527.378169 eV  dr2=2.29e-6  M=40.000 μB ∫|m|=40.295 μB
SCF converged after 80 iterations
Magnetization: 40.0000 μB (258.0000 up, 218.0000 down)
Absolute magnetization: 40.2965 μB (∫|ρ↑−ρ↓|, with the PAW one-centre terms)
E sigma→0 (E₀):  -89527.378169 eV

Our DFT code, spin-polarised r²SCAN+U with U in eV of Co 4.73, polymorph S80, seeded moments: nominal charges (some lines and columns)
Crystal: 52 atoms, lattice volume = 650.899 Å³
Starting moments: Σ|m| = 44.62 μB on 38 of 52 sites
SCF iter   1: dr2=4.88e3  M=4.561 μB ∫|m|=5.993 μB
SCF iter   2: dr2=2.00e2  M=40.000 μB ∫|m|=40.072 μB
SCF iter  18: F=-89527.351768 eV  dr2=2.21e-4  M=40.000 μB ∫|m|=40.296 μB
SCF iter  35: F=-89527.377344 eV  dr2=6.55e-6  M=40.000 μB ∫|m|=40.296 μB
SCF converged after 35 iterations
Magnetization: 40.0000 μB (258.0000 up, 218.0000 down)
Absolute magnetization: 40.2966 μB (∫|ρ↑−ρ↓|, with the PAW one-centre terms)
E sigma→0 (E₀):  -89527.377344 eV

Our DFT code, spin-polarised r²SCAN+U with U in eV of Co 4.73, polymorph S80, seeded moments: last state (some lines and columns)
Crystal: 52 atoms, lattice volume = 650.899 Å³
Starting moments: Σ|m| = 38.37 μB on 38 of 52 sites
SCF iter   1: dr2=4.91e3  M=3.393 μB ∫|m|=4.674 μB
SCF iter   2: dr2=1.95e2  M=40.000 μB ∫|m|=40.042 μB
SCF iter   9: dr2=1.94e-2  M=40.000 μB ∫|m|=40.298 μB
SCF iter  16: F=-89527.378040 eV  dr2=2.05e-5  M=40.000 μB ∫|m|=40.296 μB
SCF converged after 16 iterations
Magnetization: 40.0000 μB (258.0000 up, 218.0000 down)
Absolute magnetization: 40.2966 μB (∫|ρ↑−ρ↓|, with the PAW one-centre terms)
E sigma→0 (E₀):  -89527.378040 eV

Our DFT code, spin-polarised r²SCAN+U with U in eV of Co 4.79, polymorph S2, seeded moments: free atoms (some lines and columns)
Crystal: 52 atoms, lattice volume = 673.973 Å³
Starting moments: Σ|m| = 46.75 μB on 40 of 52 sites
SCF iter   1: F=-84104.452343 eV  dr2=6.00e3  M=3.538 μB ∫|m|=5.711 μB
SCF iter   2: F=-89095.916792 eV  dr2=5.36e2  M=35.049 μB ∫|m|=35.400 μB
SCF iter  15: F=-89462.601766 eV  dr2=7.74e1  M=39.995 μB ∫|m|=40.324 μB
SCF iter  28: F=-89526.890943 eV  dr2=6.28e-7  M=34.000 μB ∫|m|=35.191 μB
SCF converged after 28 iterations
Magnetization: 34.0000 μB (255.0000 up, 221.0000 down)
Absolute magnetization: 35.8433 μB (∫|ρ↑−ρ↓|, with the PAW one-centre terms)
E sigma→0 (E₀):  -89526.890943 eV

Our DFT code, spin-polarised r²SCAN+U with U in eV of Co 4.79, polymorph S2, seeded moments: nominal charges (some lines and columns)
Crystal: 52 atoms, lattice volume = 673.973 Å³
Starting moments: Σ|m| = 44.75 μB on 40 of 52 sites
SCF iter   1: dr2=5.98e3  M=3.633 μB ∫|m|=5.668 μB
SCF iter   2: dr2=2.16e2  M=39.900 μB ∫|m|=40.001 μB
SCF iter   9: dr2=1.93e-3  M=40.000 μB ∫|m|=40.250 μB
SCF iter  17: F=-89528.121891 eV  dr2=7.23e-8  M=40.000 μB ∫|m|=40.284 μB
SCF converged after 17 iterations
Magnetization: 40.0000 μB (258.0000 up, 218.0000 down)
Absolute magnetization: 40.2864 μB (∫|ρ↑−ρ↓|, with the PAW one-centre terms)
E sigma→0 (E₀):  -89528.121891 eV

Our DFT code, spin-polarised r²SCAN+U with U in eV of Co 4.79, polymorph S2, seeded moments: last state (some lines and columns)
Crystal: 52 atoms, lattice volume = 673.973 Å³
Starting moments: Σ|m| = 38.51 μB on 39 of 52 sites
SCF iter   1: dr2=6.02e3  M=3.005 μB ∫|m|=4.830 μB
SCF iter   2: dr2=2.21e2  M=37.846 μB ∫|m|=37.902 μB
SCF iter  10: F=-89527.996286 eV  dr2=1.67e-1  M=40.000 μB ∫|m|=40.204 μB
SCF iter  18: F=-89528.121815 eV  dr2=3.97e-6  M=40.000 μB ∫|m|=40.284 μB
SCF converged after 18 iterations
Magnetization: 40.0000 μB (258.0000 up, 218.0000 down)
Absolute magnetization: 40.2864 μB (∫|ρ↑−ρ↓|, with the PAW one-centre terms)
E sigma→0 (E₀):  -89528.121815 eV

Our DFT code, spin-polarised r²SCAN+U with U in eV of Co 4.76, polymorph S3, seeded moments: free atoms (some lines and columns)
Crystal: 52 atoms, lattice volume = 681.853 Å³
Starting moments: Σ|m| = 46.71 μB on 40 of 52 sites
SCF iter   1: F=-84009.754718 eV  dr2=6.10e3  M=4.295 μB ∫|m|=6.582 μB
SCF iter   2: F=-86952.613749 eV  dr2=2.78e3  M=15.804 μB ∫|m|=17.365 μB
SCF iter  27: F=-89528.173997 eV  dr2=8.89e-5  M=40.000 μB ∫|m|=40.287 μB
SCF iter  53: F=-89528.191301 eV  dr2=5.42e-6  M=40.000 μB ∫|m|=40.286 μB
SCF converged after 53 iterations
Magnetization: 40.0000 μB (258.0000 up, 218.0000 down)
Absolute magnetization: 40.2891 μB (∫|ρ↑−ρ↓|, with the PAW one-centre terms)
E sigma→0 (E₀):  -89528.191301 eV

Our DFT code, spin-polarised r²SCAN+U with U in eV of Co 4.76, polymorph S3, seeded moments: nominal charges (some lines and columns)
Crystal: 52 atoms, lattice volume = 681.853 Å³
Starting moments: Σ|m| = 44.71 μB on 40 of 52 sites
SCF iter   1: dr2=6.09e3  M=4.378 μB ∫|m|=6.510 μB
SCF iter   2: dr2=2.14e2  M=39.660 μB ∫|m|=39.789 μB
SCF iter   9: dr2=4.27e-2  M=40.000 μB ∫|m|=40.315 μB
SCF iter  17: F=-89528.193602 eV  dr2=2.22e-8  M=40.000 μB ∫|m|=40.286 μB
SCF converged after 17 iterations
Magnetization: 40.0000 μB (258.0000 up, 218.0000 down)
Absolute magnetization: 40.2884 μB (∫|ρ↑−ρ↓|, with the PAW one-centre terms)
E sigma→0 (E₀):  -89528.193602 eV

Our DFT code, spin-polarised r²SCAN+U with U in eV of Co 4.76, polymorph S3, seeded moments: last state (some lines and columns)
Crystal: 52 atoms, lattice volume = 681.853 Å³
Starting moments: Σ|m| = 38.4 μB on 38 of 52 sites
SCF iter   1: dr2=6.12e3  M=2.878 μB ∫|m|=4.905 μB
SCF iter   2: dr2=2.17e2  M=38.379 μB ∫|m|=38.433 μB
SCF iter   9: dr2=5.63e-2  M=40.000 μB ∫|m|=40.246 μB
SCF iter  17: F=-89528.193434 eV  dr2=1.50e-5  M=40.000 μB ∫|m|=40.285 μB
SCF converged after 17 iterations
Magnetization: 40.0000 μB (258.0000 up, 218.0000 down)
Absolute magnetization: 40.2880 μB (∫|ρ↑−ρ↓|, with the PAW one-centre terms)
E sigma→0 (E₀):  -89528.193434 eV

Our DFT code, spin-polarised r²SCAN+U with U in eV of Co 4.55, polymorph S4, seeded moments: free atoms (some lines and columns)
Crystal: 52 atoms, lattice volume = 681.493 Å³
Starting moments: Σ|m| = 46.72 μB on 40 of 52 sites
SCF iter   1: F=-84114.337243 eV  dr2=5.99e3  M=4.105 μB ∫|m|=6.239 μB
SCF iter   2: F=-89106.298158 eV  dr2=5.24e2  M=35.278 μB ∫|m|=35.597 μB
SCF iter   9: F=-89148.076358 eV  dr2=4.08e2  M=33.664 μB ∫|m|=34.624 μB
SCF iter  16: F=-89527.551876 eV  dr2=3.58e-6  M=36.000 μB ∫|m|=36.777 μB
SCF converged after 16 iterations
Magnetization: 36.0000 μB (256.0000 up, 220.0000 down)
Absolute magnetization: 36.8413 μB (∫|ρ↑−ρ↓|, with the PAW one-centre terms)
E sigma→0 (E₀):  -89527.551876 eV

Our DFT code, spin-polarised r²SCAN+U with U in eV of Co 4.55, polymorph S4, seeded moments: nominal charges (some lines and columns)
Crystal: 52 atoms, lattice volume = 681.493 Å³
Starting moments: Σ|m| = 44.72 μB on 40 of 52 sites
SCF iter   1: dr2=5.98e3  M=4.160 μB ∫|m|=6.201 μB
SCF iter   2: dr2=2.13e2  M=39.664 μB ∫|m|=39.754 μB
SCF iter  32: F=-89528.203761 eV  dr2=1.28e-4  M=40.000 μB ∫|m|=40.290 μB
SCF iter  63: F=-89528.224250 eV  dr2=8.09e-6  M=40.000 μB ∫|m|=40.289 μB
SCF converged after 63 iterations
Magnetization: 40.0000 μB (258.0000 up, 218.0000 down)
Absolute magnetization: 40.2919 μB (∫|ρ↑−ρ↓|, with the PAW one-centre terms)
E sigma→0 (E₀):  -89528.224250 eV

Our DFT code, spin-polarised r²SCAN+U with U in eV of Co 4.55, polymorph S4, seeded moments: last state (some lines and columns)
Crystal: 52 atoms, lattice volume = 681.493 Å³
Starting moments: Σ|m| = 38.5 μB on 39 of 52 sites
SCF iter   1: dr2=6.00e3  M=3.043 μB ∫|m|=4.684 μB
SCF iter   2: dr2=2.38e2  M=36.299 μB ∫|m|=36.530 μB
SCF iter  11: F=-89527.959970 eV  dr2=3.40e-1  M=40.000 μB ∫|m|=40.226 μB
SCF iter  20: F=-89528.224835 eV  dr2=5.61e-6  M=40.000 μB ∫|m|=40.289 μB
SCF converged after 20 iterations
Magnetization: 40.0000 μB (258.0000 up, 218.0000 down)
Absolute magnetization: 40.2918 μB (∫|ρ↑−ρ↓|, with the PAW one-centre terms)
E sigma→0 (E₀):  -89528.224835 eV

Our DFT code, spin-polarised r²SCAN+U with U in eV of Co 4.66, polymorph S46, seeded moments: free atoms (some lines and columns)
Crystal: 52 atoms, lattice volume = 666.933 Å³
Starting moments: Σ|m| = 46.63 μB on 39 of 52 sites
SCF iter   1: F=-84954.672115 eV  dr2=5.08e3  M=4.598 μB ∫|m|=6.326 μB
SCF iter   2: F=-89215.147541 eV  dr2=3.97e2  M=38.351 μB ∫|m|=38.422 μB
SCF iter  34: F=-89527.406969 eV  dr2=5.23e-3  M=40.000 μB ∫|m|=40.282 μB
SCF iter  67: F=-89527.551201 eV  dr2=2.16e-6  M=40.000 μB ∫|m|=40.282 μB
SCF converged after 67 iterations
Magnetization: 40.0000 μB (258.0000 up, 218.0000 down)
Absolute magnetization: 40.2839 μB (∫|ρ↑−ρ↓|, with the PAW one-centre terms)
E sigma→0 (E₀):  -89527.551201 eV

Our DFT code, spin-polarised r²SCAN+U with U in eV of Co 4.66, polymorph S46, seeded moments: nominal charges (some lines and columns)
Crystal: 52 atoms, lattice volume = 666.933 Å³
Starting moments: Σ|m| = 44.63 μB on 39 of 52 sites
SCF iter   1: dr2=5.05e3  M=4.814 μB ∫|m|=6.401 μB
SCF iter   2: dr2=1.98e2  M=40.000 μB ∫|m|=40.070 μB
SCF iter  18: F=-89527.530163 eV  dr2=1.61e-4  M=40.000 μB ∫|m|=40.282 μB
SCF iter  35: F=-89527.549436 eV  dr2=9.77e-6  M=40.000 μB ∫|m|=40.282 μB
SCF converged after 35 iterations
Magnetization: 40.0000 μB (258.0000 up, 218.0000 down)
Absolute magnetization: 40.2843 μB (∫|ρ↑−ρ↓|, with the PAW one-centre terms)
E sigma→0 (E₀):  -89527.549436 eV

Our DFT code, spin-polarised r²SCAN+U with U in eV of Co 4.66, polymorph S46, seeded moments: last state (some lines and columns)
Crystal: 52 atoms, lattice volume = 666.933 Å³
Starting moments: Σ|m| = 38.42 μB on 39 of 52 sites
SCF iter   1: dr2=5.12e3  M=3.726 μB ∫|m|=5.269 μB
SCF iter   2: dr2=1.93e2  M=39.979 μB ∫|m|=40.022 μB
SCF iter   9: dr2=2.98e-2  M=40.000 μB ∫|m|=40.286 μB
SCF iter  17: F=-89527.551406 eV  dr2=6.95e-6  M=40.000 μB ∫|m|=40.282 μB
SCF converged after 17 iterations
Magnetization: 40.0000 μB (258.0000 up, 218.0000 down)
Absolute magnetization: 40.2840 μB (∫|ρ↑−ρ↓|, with the PAW one-centre terms)
E sigma→0 (E₀):  -89527.551406 eV

Our DFT code, spin-polarised r²SCAN+U with U in eV of Co 4.77, polymorph S5, seeded moments: free atoms (some lines and columns)
Crystal: 52 atoms, lattice volume = 679.838 Å³
Starting moments: Σ|m| = 46.71 μB on 40 of 52 sites
SCF iter   1: F=-84113.981510 eV  dr2=5.99e3  M=3.628 μB ∫|m|=5.782 μB
SCF iter   2: F=-87019.401986 eV  dr2=2.71e3  M=15.609 μB ∫|m|=17.043 μB
SCF iter  29: F=-89527.988686 eV  dr2=8.01e-5  M=40.000 μB ∫|m|=40.284 μB
SCF iter  57: F=-89528.006622 eV  dr2=4.01e-6  M=40.000 μB ∫|m|=40.283 μB
SCF converged after 57 iterations
Magnetization: 40.0000 μB (258.0000 up, 218.0000 down)
Absolute magnetization: 40.2857 μB (∫|ρ↑−ρ↓|, with the PAW one-centre terms)
E sigma→0 (E₀):  -89528.006622 eV

Our DFT code, spin-polarised r²SCAN+U with U in eV of Co 4.77, polymorph S5, seeded moments: nominal charges (some lines and columns)
Crystal: 52 atoms, lattice volume = 679.838 Å³
Starting moments: Σ|m| = 44.71 μB on 40 of 52 sites
SCF iter   1: dr2=5.98e3  M=3.705 μB ∫|m|=5.705 μB
SCF iter   2: dr2=2.17e2  M=39.661 μB ∫|m|=39.771 μB
SCF iter   9: dr2=4.63e-2  M=40.000 μB ∫|m|=40.309 μB
SCF iter  17: F=-89528.007465 eV  dr2=3.79e-7  M=40.000 μB ∫|m|=40.283 μB
SCF converged after 17 iterations
Magnetization: 40.0000 μB (258.0000 up, 218.0000 down)
Absolute magnetization: 40.2854 μB (∫|ρ↑−ρ↓|, with the PAW one-centre terms)
E sigma→0 (E₀):  -89528.007465 eV

Our DFT code, spin-polarised r²SCAN+U with U in eV of Co 4.77, polymorph S5, seeded moments: last state (some lines and columns)
Crystal: 52 atoms, lattice volume = 679.838 Å³
Starting moments: Σ|m| = 38.43 μB on 38 of 52 sites
SCF iter   1: dr2=6.01e3  M=2.588 μB ∫|m|=4.404 μB
SCF iter   2: dr2=2.17e2  M=38.578 μB ∫|m|=38.625 μB
SCF iter   9: dr2=6.31e-2  M=40.000 μB ∫|m|=40.242 μB
SCF iter  17: F=-89528.007347 eV  dr2=1.46e-5  M=40.000 μB ∫|m|=40.282 μB
SCF converged after 17 iterations
Magnetization: 40.0000 μB (258.0000 up, 218.0000 down)
Absolute magnetization: 40.2850 μB (∫|ρ↑−ρ↓|, with the PAW one-centre terms)
E sigma→0 (E₀):  -89528.007347 eV

Our DFT code, spin-polarised r²SCAN+U with U in eV of Co 4.77, polymorph S6, seeded moments: free atoms (some lines and columns)
Crystal: 52 atoms, lattice volume = 680.311 Å³
Starting moments: Σ|m| = 46.74 μB on 40 of 52 sites
SCF iter   1: F=-84102.350606 eV  dr2=6.01e3  M=3.817 μB ∫|m|=6.009 μB
SCF iter   2: F=-89111.932992 eV  dr2=5.18e2  M=35.617 μB ∫|m|=35.863 μB
SCF iter  11: F=-86189.791018 eV  dr2=3.85e3  M=5.104 μB ∫|m|=7.687 μB
SCF iter  21: F=-89522.981637 eV  dr2=2.75e-6  M=16.000 μB ∫|m|=20.974 μB
SCF converged after 21 iterations
Magnetization: 16.0000 μB (246.0000 up, 230.0000 down)
Absolute magnetization: 23.5969 μB (∫|ρ↑−ρ↓|, with the PAW one-centre terms)
E sigma→0 (E₀):  -89522.981637 eV

Our DFT code, spin-polarised r²SCAN+U with U in eV of Co 4.77, polymorph S6, seeded moments: nominal charges (some lines and columns)
Crystal: 52 atoms, lattice volume = 680.311 Å³
Starting moments: Σ|m| = 44.74 μB on 40 of 52 sites
SCF iter   1: dr2=5.99e3  M=3.894 μB ∫|m|=5.940 μB
SCF iter   2: dr2=2.16e2  M=39.657 μB ∫|m|=39.788 μB
SCF iter   9: dr2=4.99e-2  M=40.000 μB ∫|m|=40.306 μB
SCF iter  16: F=-89527.999692 eV  dr2=1.21e-6  M=40.000 μB ∫|m|=40.282 μB
SCF converged after 16 iterations
Magnetization: 40.0000 μB (258.0000 up, 218.0000 down)
Absolute magnetization: 40.2841 μB (∫|ρ↑−ρ↓|, with the PAW one-centre terms)
E sigma→0 (E₀):  -89527.999692 eV

Our DFT code, spin-polarised r²SCAN+U with U in eV of Co 4.77, polymorph S6, seeded moments: last state (some lines and columns)
Crystal: 52 atoms, lattice volume = 680.311 Å³
Starting moments: Σ|m| = 38.43 μB on 38 of 52 sites
SCF iter   1: dr2=6.02e3  M=2.718 μB ∫|m|=4.527 μB
SCF iter   2: dr2=2.16e2  M=38.526 μB ∫|m|=38.576 μB
SCF iter   9: dr2=6.23e-2  M=40.000 μB ∫|m|=40.241 μB
SCF iter  17: F=-89527.999559 eV  dr2=1.44e-5  M=40.000 μB ∫|m|=40.281 μB
SCF converged after 17 iterations
Magnetization: 40.0000 μB (258.0000 up, 218.0000 down)
Absolute magnetization: 40.2838 μB (∫|ρ↑−ρ↓|, with the PAW one-centre terms)
E sigma→0 (E₀):  -89527.999559 eV

Our DFT code, spin-polarised r²SCAN+U with U in eV of Co 4.67, polymorph S63, seeded moments: free atoms (some lines and columns)
Crystal: 52 atoms, lattice volume = 683.413 Å³
Starting moments: Σ|m| = 46.79 μB on 40 of 52 sites
SCF iter   1: F=-84358.903934 eV  dr2=5.71e3  M=5.583 μB ∫|m|=7.214 μB
SCF iter   2: F=-89134.590298 eV  dr2=4.89e2  M=36.013 μB ∫|m|=36.195 μB
SCF iter  30: F=-89527.439383 eV  dr2=1.48e-3  M=40.000 μB ∫|m|=40.292 μB
SCF iter  59: F=-89527.523864 eV  dr2=5.38e-6  M=40.000 μB ∫|m|=40.293 μB
SCF converged after 59 iterations
Magnetization: 40.0000 μB (258.0000 up, 218.0000 down)
Absolute magnetization: 40.2959 μB (∫|ρ↑−ρ↓|, with the PAW one-centre terms)
E sigma→0 (E₀):  -89527.523864 eV

Our DFT code, spin-polarised r²SCAN+U with U in eV of Co 4.67, polymorph S63, seeded moments: nominal charges (some lines and columns)
Crystal: 52 atoms, lattice volume = 683.413 Å³
Starting moments: Σ|m| = 44.79 μB on 40 of 52 sites
SCF iter   1: dr2=5.69e3  M=5.759 μB ∫|m|=7.212 μB
SCF iter   2: dr2=2.06e2  M=40.000 μB ∫|m|=40.133 μB
SCF iter   8: dr2=5.69e-3  M=40.000 μB ∫|m|=40.248 μB
SCF iter  15: F=-89527.524580 eV  dr2=1.06e-7  M=40.000 μB ∫|m|=40.294 μB
SCF converged after 15 iterations
Magnetization: 40.0000 μB (258.0000 up, 218.0000 down)
Absolute magnetization: 40.2961 μB (∫|ρ↑−ρ↓|, with the PAW one-centre terms)
E sigma→0 (E₀):  -89527.524580 eV

Our DFT code, spin-polarised r²SCAN+U with U in eV of Co 4.67, polymorph S63, seeded moments: last state (some lines and columns)
Crystal: 52 atoms, lattice volume = 683.413 Å³
Starting moments: Σ|m| = 38.53 μB on 40 of 52 sites
SCF iter   1: dr2=5.74e3  M=4.314 μB ∫|m|=5.666 μB
SCF iter   2: dr2=2.01e2  M=39.671 μB ∫|m|=39.723 μB
SCF iter   9: dr2=2.52e-1  M=40.000 μB ∫|m|=40.251 μB
SCF iter  16: F=-89527.524514 eV  dr2=7.77e-6  M=40.000 μB ∫|m|=40.294 μB
SCF converged after 16 iterations
Magnetization: 40.0000 μB (258.0000 up, 218.0000 down)
Absolute magnetization: 40.2966 μB (∫|ρ↑−ρ↓|, with the PAW one-centre terms)
E sigma→0 (E₀):  -89527.524514 eV

Our DFT code, spin-polarised r²SCAN+U with U in eV of Co 4.66, polymorph S65, seeded moments: free atoms (some lines and columns)
Crystal: 52 atoms, lattice volume = 684.635 Å³
Starting moments: Σ|m| = 46.75 μB on 40 of 52 sites
SCF iter   1: F=-84882.573209 eV  dr2=5.16e3  M=7.522 μB ∫|m|=9.192 μB
SCF iter   2: F=-89174.592811 eV  dr2=4.41e2  M=37.057 μB ∫|m|=37.179 μB
SCF iter  32: F=-89527.364404 eV  dr2=6.17e-4  M=40.000 μB ∫|m|=40.284 μB
SCF iter  63: F=-89527.437990 eV  dr2=3.01e-6  M=40.000 μB ∫|m|=40.283 μB
SCF converged after 63 iterations
Magnetization: 40.0000 μB (258.0000 up, 218.0000 down)
Absolute magnetization: 40.2852 μB (∫|ρ↑−ρ↓|, with the PAW one-centre terms)
E sigma→0 (E₀):  -89527.437990 eV

Our DFT code, spin-polarised r²SCAN+U with U in eV of Co 4.66, polymorph S65, seeded moments: nominal charges (some lines and columns)
Crystal: 52 atoms, lattice volume = 684.635 Å³
Starting moments: Σ|m| = 44.75 μB on 40 of 52 sites
SCF iter   1: dr2=5.13e3  M=7.677 μB ∫|m|=9.198 μB
SCF iter   2: dr2=1.96e2  M=40.000 μB ∫|m|=40.185 μB
SCF iter   9: dr2=5.33e-4  M=40.000 μB ∫|m|=40.246 μB
SCF iter  16: F=-89527.438885 eV  dr2=1.69e-7  M=40.000 μB ∫|m|=40.283 μB
SCF converged after 16 iterations
Magnetization: 40.0000 μB (258.0000 up, 218.0000 down)
Absolute magnetization: 40.2852 μB (∫|ρ↑−ρ↓|, with the PAW one-centre terms)
E sigma→0 (E₀):  -89527.438885 eV

Our DFT code, spin-polarised r²SCAN+U with U in eV of Co 4.66, polymorph S65, seeded moments: last state (some lines and columns)
Crystal: 52 atoms, lattice volume = 684.635 Å³
Starting moments: Σ|m| = 38.42 μB on 39 of 52 sites
SCF iter   1: dr2=5.18e3  M=5.927 μB ∫|m|=7.388 μB
SCF iter   2: dr2=1.92e2  M=39.731 μB ∫|m|=39.799 μB
SCF iter   9: dr2=2.57e-1  M=40.000 μB ∫|m|=40.248 μB
SCF iter  17: F=-89527.438046 eV  dr2=3.74e-6  M=40.000 μB ∫|m|=40.284 μB
SCF converged after 17 iterations
Magnetization: 40.0000 μB (258.0000 up, 218.0000 down)
Absolute magnetization: 40.2855 μB (∫|ρ↑−ρ↓|, with the PAW one-centre terms)
E sigma→0 (E₀):  -89527.438046 eV

Our DFT code, spin-polarised r²SCAN+U with U in eV of Co 4.77, polymorph S8, seeded moments: free atoms (some lines and columns)
Crystal: 52 atoms, lattice volume = 692.913 Å³
Starting moments: Σ|m| = 46.8 μB on 41 of 52 sites
SCF iter   1: F=-84071.273769 eV  dr2=6.04e3  M=4.772 μB ∫|m|=6.769 μB
SCF iter   2: F=-86972.818940 eV  dr2=2.76e3  M=15.548 μB ∫|m|=17.053 μB
SCF iter  28: F=-89527.906114 eV  dr2=1.13e-4  M=40.000 μB ∫|m|=40.284 μB
SCF iter  55: F=-89527.929364 eV  dr2=4.99e-6  M=40.000 μB ∫|m|=40.283 μB
SCF converged after 55 iterations
Magnetization: 40.0000 μB (258.0000 up, 218.0000 down)
Absolute magnetization: 40.2855 μB (∫|ρ↑−ρ↓|, with the PAW one-centre terms)
E sigma→0 (E₀):  -89527.929364 eV

Our DFT code, spin-polarised r²SCAN+U with U in eV of Co 4.77, polymorph S8, seeded moments: nominal charges (some lines and columns)
Crystal: 52 atoms, lattice volume = 692.913 Å³
Starting moments: Σ|m| = 44.8 μB on 41 of 52 sites
SCF iter   1: dr2=6.02e3  M=4.862 μB ∫|m|=6.729 μB
SCF iter   2: dr2=2.13e2  M=39.623 μB ∫|m|=39.754 μB
SCF iter  10: F=-89526.422881 eV  dr2=2.22e-1  M=40.000 μB ∫|m|=40.276 μB
SCF iter  18: F=-89527.930632 eV  dr2=4.33e-7  M=40.000 μB ∫|m|=40.283 μB
SCF converged after 18 iterations
Magnetization: 40.0000 μB (258.0000 up, 218.0000 down)
Absolute magnetization: 40.2852 μB (∫|ρ↑−ρ↓|, with the PAW one-centre terms)
E sigma→0 (E₀):  -89527.930632 eV

Our DFT code, spin-polarised r²SCAN+U with U in eV of Co 4.77, polymorph S8, seeded moments: last state (some lines and columns)
Crystal: 52 atoms, lattice volume = 692.913 Å³
Starting moments: Σ|m| = 38.39 μB on 38 of 52 sites
SCF iter   1: dr2=6.06e3  M=2.790 μB ∫|m|=4.887 μB
SCF iter   2: dr2=2.17e2  M=38.162 μB ∫|m|=38.215 μB
SCF iter  10: F=-89527.812476 eV  dr2=1.56e-1  M=40.000 μB ∫|m|=40.209 μB
SCF iter  18: F=-89527.930520 eV  dr2=2.30e-6  M=40.000 μB ∫|m|=40.283 μB
SCF converged after 18 iterations
Magnetization: 40.0000 μB (258.0000 up, 218.0000 down)
Absolute magnetization: 40.2852 μB (∫|ρ↑−ρ↓|, with the PAW one-centre terms)
E sigma→0 (E₀):  -89527.930520 eV
